# A search under pressure: Na2Li2TiSiF12

DFT here is VASP in r²SCAN+rVV10.

S40 at 5 GPa, as DFT relaxed it:
Pc; a 4.967, b 10.297, c 8.589, α 90.0, β 125.0, γ 90.0
Na 2a 0.747 0.786 0.745
Na 2a 0.333 0.311 0.746
Li 2a 0.983 0.886 0.500
Li 2a 0.601 0.395 0.496
Ti 2a 0.489 0.889 0.006
Si 2a 0.104 0.612 0.501
F 2a 0.703 0.955 0.564
F 2a 0.603 0.134 0.750
F 2a 0.360 0.104 0.256
F 2a 0.433 0.377 0.228
F 2a 0.220 0.244 0.956
F 2a 0.778 0.604 0.272
F 2a 0.872 0.301 0.050
F 2a 0.995 0.472 0.549
F 2a 0.094 0.962 0.931
F 2a 0.267 0.273 0.455
F 2a 0.838 0.785 0.053
F 2a 0.333 0.537 0.442
Na has 8 F at 2.22–2.45 Å; Li has 6 F at 1.85–2.11 Å; Ti has 6 F at 1.83–1.90 Å; Si has 6 F at 1.67–1.72 Å.

VASP's OSZICAR for S40 at 5 GPa, and the stress from its OUTCAR, to which the script adds a correction for the finite basis (the Pulay stress):
       N       E                     dE             d eps       ncg     rms          rms(c)
DAV:   1    -0.268615988259E+03   -0.26862E+03   -0.47603E+00 11768   0.188E+01    0.474E+00
DAV:   2    -0.268170704973E+03    0.44528E+00   -0.92166E-01 12392   0.124E+01    0.272E+00
DAV:   3    -0.268157856426E+03    0.12849E-01   -0.11263E-01 13076   0.378E+00    0.176E+00
DAV:   4    -0.268158981148E+03   -0.11247E-02   -0.45190E-02 13624   0.173E+00    0.380E-01
DAV:   5    -0.268156702802E+03    0.22783E-02   -0.94858E-03 12412   0.110E+00    0.119E-01
DAV:   6    -0.268156842753E+03   -0.13995E-03   -0.23124E-03 13488   0.268E-01    0.565E-02
DAV:   7    -0.268156791650E+03    0.51103E-04   -0.12886E-04 10684   0.156E-01    0.285E-02
DAV:   8    -0.268156735761E+03    0.55890E-04   -0.38522E-05  7048   0.851E-02    0.125E-02
DAV:   9    -0.268156719664E+03    0.16096E-04   -0.53647E-05  7600   0.566E-02    0.578E-03
DAV:  10    -0.268156722182E+03   -0.25180E-05   -0.54315E-06  5344   0.256E-02
   1 F= -.26815672E+03 E0= -.26815672E+03  d E =-.152309E-21
  in kB      44.28533    44.64633    44.77677     0.00000     0.00000    -0.00242
  external pressure =       44.57 kB  Pullay stress =        0.00 kB

S56 at 5 GPa, as DFT relaxed it:
P21; a 4.972, b 7.038, c 10.294, α 90.0, β 90.1, γ 90.0
Na 2a 0.041 0.858 0.458
Na 2a 0.456 0.846 0.945
Li 2a 0.565 0.606 0.365
Li 2a 0.941 0.603 0.852
Ti 2a 0.062 0.611 0.140
Si 2a 0.441 0.609 0.635
F 2a 0.951 0.360 0.150
F 2a 0.547 0.380 0.642
F 2a 0.155 0.544 0.709
F 2a 0.385 0.542 0.215
F 2a 0.278 0.159 0.453
F 2a 0.240 0.159 0.962
F 2a 0.668 0.334 0.378
F 2a 0.813 0.356 0.879
F 2a 0.283 0.564 0.489
F 2a 0.234 0.556 0.980
F 2a 0.405 0.160 0.225
F 2a 0.093 0.165 0.702
Na has 8 F at 2.22–2.45 Å; Li has 6 F at 1.84–2.16 Å; Ti has 6 F at 1.84–1.89 Å; Si has 6 F at 1.67–1.72 Å.

VASP's OSZICAR for S56 at 5 GPa, and the stress from its OUTCAR, to which the script adds a correction for the finite basis (the Pulay stress):
       N       E                     dE             d eps       ncg     rms          rms(c)
DAV:   1    -0.268547486191E+03   -0.26855E+03   -0.47292E+00 12768   0.188E+01    0.474E+00
DAV:   2    -0.268100937706E+03    0.44655E+00   -0.93141E-01 13584   0.123E+01    0.271E+00
DAV:   3    -0.268088755212E+03    0.12182E-01   -0.11125E-01 14148   0.375E+00    0.176E+00
DAV:   4    -0.268089805215E+03   -0.10500E-02   -0.45180E-02 14848   0.178E+00    0.379E-01
DAV:   5    -0.268087523300E+03    0.22819E-02   -0.99409E-03 13312   0.112E+00    0.121E-01
DAV:   6    -0.268087641227E+03   -0.11793E-03   -0.22377E-03 14792   0.265E-01    0.547E-02
DAV:   7    -0.268087588274E+03    0.52953E-04   -0.13012E-04 11528   0.160E-01    0.268E-02
DAV:   8    -0.268087521131E+03    0.67143E-04   -0.34281E-05  7392   0.892E-02    0.127E-02
DAV:   9    -0.268087506260E+03    0.14871E-04   -0.69869E-05  9400   0.588E-02    0.649E-03
DAV:  10    -0.268087508416E+03   -0.21562E-05   -0.52817E-06  5856   0.264E-02
   1 F= -.26808751E+03 E0= -.26808751E+03  d E =-.395704E-26
  in kB      44.74156    45.15829    45.11619     0.00000     0.00000    -0.00019
  external pressure =       45.01 kB  Pullay stress =        0.00 kB

S83 at 5 GPa, as DFT relaxed it:
Pc; a 7.036, b 4.968, c 10.313, α 90.0, β 90.0, γ 90.0
Na 2a 0.249 0.792 0.300
Na 2a 0.765 0.293 0.703
Li 2a 0.506 0.313 0.387
Li 2a 0.004 0.809 0.603
Ti 2a 0.498 0.185 0.112
Si 2a 0.999 0.693 0.886
F 2a 0.441 0.649 0.458
F 2a 0.947 0.156 0.527
F 2a 0.251 0.937 0.628
F 2a 0.748 0.700 0.603
F 2a 0.775 0.418 0.371
F 2a 0.228 0.202 0.395
F 2a 0.048 0.535 0.741
F 2a 0.547 0.014 0.273
F 2a 0.949 0.974 0.799
F 2a 0.451 0.488 0.214
F 2a 0.063 0.593 0.461
F 2a 0.569 0.137 0.539
Na has 8 F at 2.23–2.47 Å; Li has 6 F at 1.84–2.22 Å; Ti has 6 F at 1.83–1.90 Å; Si has 6 F at 1.67–1.72 Å.

VASP's OSZICAR for S83 at 5 GPa, and the stress from its OUTCAR, to which the script adds a correction for the finite basis (the Pulay stress):
       N       E                     dE             d eps       ncg     rms          rms(c)
DAV:   1    -0.268498480186E+03   -0.26850E+03   -0.47674E+00 11128   0.187E+01    0.467E+00
DAV:   2    -0.268072675096E+03    0.42581E+00   -0.88914E-01 11816   0.121E+01    0.271E+00
DAV:   3    -0.268061027064E+03    0.11648E-01   -0.10685E-01 12200   0.364E+00    0.178E+00
DAV:   4    -0.268062400204E+03   -0.13731E-02   -0.46743E-02 12888   0.169E+00    0.399E-01
DAV:   5    -0.268059945816E+03    0.24544E-02   -0.10180E-02 11768   0.115E+00    0.125E-01
DAV:   6    -0.268060103664E+03   -0.15785E-03   -0.22918E-03 13032   0.279E-01    0.567E-02
DAV:   7    -0.268060055067E+03    0.48597E-04   -0.11751E-04 10012   0.149E-01    0.287E-02
DAV:   8    -0.268060013081E+03    0.41986E-04   -0.72234E-05  8552   0.575E-02    0.150E-02
DAV:   9    -0.268059997126E+03    0.15955E-04   -0.18374E-05  5464   0.646E-02    0.253E-03
DAV:  10    -0.268059998559E+03   -0.14331E-05   -0.44646E-06  5040   0.216E-02
   1 F= -.26806000E+03 E0= -.26806000E+03  d E =-.119115E-15
  in kB      45.49644    45.04598    45.48590     0.00000     0.00000     0.06351
  external pressure =       45.34 kB  Pullay stress =        0.00 kB

Li2TiF6 at 5 GPa, as DFT relaxed it:
P-31m; a 4.721, b 4.721, c 4.346, α 90.0, β 90.0, γ 120.0
Li 2d 0.667 0.333 0.500
Ti 1a 0.000 0.000 0.000
F 6k 0.322 0.322 0.248
Li has 6 F at 1.94 Å; Ti has 6 F at 1.86 Å.

VASP's OSZICAR for Li2TiF6 at 5 GPa, and the stress from its OUTCAR, to which the script adds a correction for the finite basis (the Pulay stress):
       N       E                     dE             d eps       ncg     rms          rms(c)
DAV:   1    -0.723412391149E+02   -0.72341E+02   -0.31981E+00  4152   0.328E+01    0.548E+00
DAV:   2    -0.718881011205E+02    0.45314E+00   -0.18482E+00  4216   0.366E+01    0.278E+00
DAV:   3    -0.717311716444E+02    0.15693E+00   -0.19293E-01  4288   0.973E+00    0.900E-01
DAV:   4    -0.717332258730E+02   -0.20542E-02   -0.77290E-02  4320   0.505E+00    0.647E-01
DAV:   5    -0.717256860006E+02    0.75399E-02   -0.19215E-02  4224   0.314E+00    0.865E-02
DAV:   6    -0.717257334882E+02   -0.47488E-04   -0.10723E-03  4336   0.654E-01    0.601E-02
DAV:   7    -0.717256864365E+02    0.47052E-04   -0.13213E-04  4208   0.281E-01    0.106E-02
DAV:   8    -0.717256761262E+02    0.10310E-04   -0.14446E-05  3392   0.403E-02    0.693E-03
DAV:   9    -0.717256740281E+02    0.20981E-05   -0.20470E-06  2672   0.348E-02
   1 F= -.71725674E+02 E0= -.71725674E+02  d E =-.411331E-24
  in kB      42.91727    42.91727    43.27070    -0.00000    -0.00000    -0.00000
  external pressure =       43.04 kB  Pullay stress =        0.00 kB

